# A comparison of methods: SmMgScInF11

The nominal charges in SmMgScInF11 are Sm +3, Mg +2, Sc +3, In +3 and F -1.

VASP's OUTCAR for polymorph F2, relaxed in r2SCAN+D3(BJ)
  FREE ENERGIE OF THE ION-ELECTRON SYSTEM (eV)
  ---------------------------------------------------
  free  energy   TOTEN  =      -487.49140297 eV
  energy  without entropy=     -487.49140297  energy(sigma->0) =     -487.49140297
 Edisp (eV)   -2.65327
  in kB      -4.06088    -4.29072    -3.96925    -0.01698     0.02585    -0.00141
  external pressure =       -4.11 kB  Pullay stress =        0.00 kB
 VOLUME and BASIS-vectors are now :
 -----------------------------------------------------------------------------
  energy-cutoff  :      600.00
  volume of cell :      609.64
      direct lattice vectors                 reciprocal lattice vectors
     5.483689253 -0.004718397 -0.002042208     0.182350335 -0.002854202 -0.016628119
     0.105153245  6.745863035 -0.004770529     0.000127113  0.148236193 -0.001169274
     1.504728283  0.128697227 16.479336994     0.000022635  0.000042559  0.060679654
  length of vectors
     5.483691663  6.746684226 16.548393213     0.183129150  0.148240859  0.060679673

VASP's OUTCAR for polymorph F2, relaxed in r2SCAN+D4
  FREE ENERGIE OF THE ION-ELECTRON SYSTEM (eV)
  ---------------------------------------------------
  free  energy   TOTEN  =      -486.99923789 eV
  energy  without entropy=     -486.99923789  energy(sigma->0) =     -486.99923789
  Edisp (eV):   -2.15315
  in kB      -4.21570    -4.47776    -4.11192    -0.02639     0.02783    -0.01287
  external pressure =       -4.27 kB  Pullay stress =        0.00 kB
 VOLUME and BASIS-vectors are now :
 -----------------------------------------------------------------------------
  energy-cutoff  :      600.00
  volume of cell :      611.63
      direct lattice vectors                 reciprocal lattice vectors
     5.490525487 -0.007241442 -0.002838721     0.182119696 -0.002773423 -0.016585562
     0.102185406  6.752506830 -0.007089329     0.000194736  0.148089029 -0.001117618
     1.504150910  0.122516431 16.496016816     0.000031424  0.000063165  0.060617360
  length of vectors
     5.490530996  6.753283690 16.564904196     0.182894386  0.148093374  0.060617401

VASP's OUTCAR for polymorph F2, relaxed in r2SCAN+rVV10
  FREE ENERGIE OF THE ION-ELECTRON SYSTEM (eV)
  ---------------------------------------------------
  free  energy   TOTEN  =      -473.27520765 eV
  energy  without entropy=     -473.27520765  energy(sigma->0) =     -473.27520765
  in kB      -4.96050    -4.98530    -4.92554    -0.00214    -0.04044    -0.33351
  external pressure =       -4.96 kB  Pullay stress =        0.00 kB
 VOLUME and BASIS-vectors are now :
 -----------------------------------------------------------------------------
  energy-cutoff  :      600.00
  volume of cell :      606.65
      direct lattice vectors                 reciprocal lattice vectors
     5.471650418  0.018297640  0.011171579     0.182801442 -0.002345678 -0.016350973
     0.088152706  6.736611430  0.019113267    -0.000494681  0.148451492 -0.000858692
     1.473752131  0.100132356 16.461964778    -0.000123480 -0.000170769  0.060758184
  length of vectors
     5.471692416  6.737215284 16.528105039     0.183546244  0.148454800  0.060758549

VASP's OUTCAR for polymorph F1, relaxed in r2SCAN+D3(BJ)
  FREE ENERGIE OF THE ION-ELECTRON SYSTEM (eV)
  ---------------------------------------------------
  free  energy   TOTEN  =      -650.55007488 eV
  energy  without entropy=     -650.55007488  energy(sigma->0) =     -650.55007488
 Edisp (eV)   -3.71206
  in kB      -4.12748    -4.17778    -4.11497     0.00000    -0.00000    -0.01884
  external pressure =       -4.14 kB  Pullay stress =        0.00 kB
 VOLUME and BASIS-vectors are now :
 -----------------------------------------------------------------------------
  energy-cutoff  :      600.00
  volume of cell :      775.82
      direct lattice vectors                 reciprocal lattice vectors
     0.000000000  6.694855275  0.000000000     0.037716530  0.149368427  0.008939984
    -2.071973762  0.000000000  8.741364927    -0.000096625 -0.000000000  0.114375707
    13.254132841 -3.347427638  0.011197092     0.075433060 -0.000000000  0.017879968
  length of vectors
     6.694855275  8.983570340 13.670312160     0.154315867  0.114375748  0.077523156

VASP's OUTCAR for polymorph F1, relaxed in r2SCAN+D4
  FREE ENERGIE OF THE ION-ELECTRON SYSTEM (eV)
  ---------------------------------------------------
  free  energy   TOTEN  =      -649.84836624 eV
  energy  without entropy=     -649.84836624  energy(sigma->0) =     -649.84836624
  Edisp (eV):   -2.99901
  in kB      -5.71637    -5.76196    -5.75064     0.00000    -0.00000    -0.03794
  external pressure =       -5.74 kB  Pullay stress =        0.00 kB
 VOLUME and BASIS-vectors are now :
 -----------------------------------------------------------------------------
  energy-cutoff  :      600.00
  volume of cell :      778.40
      direct lattice vectors                 reciprocal lattice vectors
    -0.000000000  6.701639377  0.000000000     0.037664811  0.149217220  0.008926110
    -2.073537267  0.000000000  8.749543176    -0.000112356 -0.000000000  0.114265054
    13.271897707 -3.350819688  0.013050128     0.075329621 -0.000000000  0.017852221
  length of vectors
     6.701639377  8.991888711 13.688368480     0.154156065  0.114265110  0.077416107

VASP's OUTCAR for polymorph F1, relaxed in r2SCAN+rVV10
  FREE ENERGIE OF THE ION-ELECTRON SYSTEM (eV)
  ---------------------------------------------------
  free  energy   TOTEN  =      -631.71629096 eV
  energy  without entropy=     -631.71629096  energy(sigma->0) =     -631.71629096
  in kB      -4.95662    -5.14037    -4.59134     0.00000    -0.00000     0.02004
  external pressure =       -4.90 kB  Pullay stress =        0.00 kB
 VOLUME and BASIS-vectors are now :
 -----------------------------------------------------------------------------
  energy-cutoff  :      600.00
  volume of cell :      772.98
      direct lattice vectors                 reciprocal lattice vectors
    -0.000000000  6.688582173  0.000000000     0.037821206  0.149508517  0.008863000
    -2.048531130  0.000000000  8.741725604     0.000353827 -0.000000000  0.114476806
    13.229678881 -3.344291086 -0.040890543     0.075642412 -0.000000000  0.017726001
  length of vectors
     6.688582173  8.978543664 13.645891623     0.154472629  0.114477353  0.077691606

VASP's OUTCAR for polymorph F3, relaxed in r2SCAN+D3(BJ)
  FREE ENERGIE OF THE ION-ELECTRON SYSTEM (eV)
  ---------------------------------------------------
  free  energy   TOTEN  =      -324.97798589 eV
  energy  without entropy=     -324.97798589  energy(sigma->0) =     -324.97798589
 Edisp (eV)   -1.76566
  in kB      -5.07589    -4.72276    -4.84234     0.00000     0.00000    -0.00856
  external pressure =       -4.88 kB  Pullay stress =        0.00 kB
 VOLUME and BASIS-vectors are now :
 -----------------------------------------------------------------------------
  energy-cutoff  :      600.00
  volume of cell :      407.14
      direct lattice vectors                 reciprocal lattice vectors
    -0.000000000  5.251889952  0.000000000     0.000000000  0.190407645  0.000000000
    -0.524690369 -0.000000000  7.659215928     0.000168840  0.000000000  0.130573233
    10.122469056  0.000000000 -0.013089025     0.098798878  0.000000000  0.006768163
  length of vectors
     5.251889952  7.677166705 10.122477519     0.190407645  0.130573343  0.099030432

VASP's OUTCAR for polymorph F3, relaxed in r2SCAN+D4
  FREE ENERGIE OF THE ION-ELECTRON SYSTEM (eV)
  ---------------------------------------------------
  free  energy   TOTEN  =      -324.65423402 eV
  energy  without entropy=     -324.65423402  energy(sigma->0) =     -324.65423402
  Edisp (eV):   -1.43588
  in kB      -5.27087    -4.88623    -5.02909     0.00000     0.00000    -0.02409
  external pressure =       -5.06 kB  Pullay stress =        0.00 kB
 VOLUME and BASIS-vectors are now :
 -----------------------------------------------------------------------------
  energy-cutoff  :      600.00
  volume of cell :      408.82
      direct lattice vectors                 reciprocal lattice vectors
    -0.000000000  5.259304450  0.000000000     0.000000000  0.190139211  0.000000000
    -0.530400360 -0.000000000  7.669035565     0.000252684  0.000000000  0.130411968
    10.137188569  0.000000000 -0.019641677     0.098659901  0.000000000  0.006823446
  length of vectors
     5.259304450  7.687355269 10.137207597     0.190139211  0.130412213  0.098895579

VASP's OUTCAR for polymorph F3, relaxed in r2SCAN+rVV10
  FREE ENERGIE OF THE ION-ELECTRON SYSTEM (eV)
  ---------------------------------------------------
  free  energy   TOTEN  =      -315.50230451 eV
  energy  without entropy=     -315.50230451  energy(sigma->0) =     -315.50230451
  in kB      -4.82592    -5.02318    -5.12408     0.00000     0.00000     0.05272
  external pressure =       -4.99 kB  Pullay stress =        0.00 kB
 VOLUME and BASIS-vectors are now :
 -----------------------------------------------------------------------------
  energy-cutoff  :      600.00
  volume of cell :      403.82
      direct lattice vectors                 reciprocal lattice vectors
     0.000000000  5.238459030 -0.000000000    -0.000000000  0.190895833  0.000000000
    -0.554997665 -0.000000000  7.637006087    -0.000717282  0.000000000  0.130889238
    10.090054890  0.000000000  0.055294226     0.099068035  0.000000000  0.007199487
  length of vectors
     5.238459030  7.657145968 10.090206397     0.190895833  0.130891204  0.099329292

VASP's OUTCAR for polymorph S463, relaxed in r2SCAN+D3(BJ)
  FREE ENERGIE OF THE ION-ELECTRON SYSTEM (eV)
  ---------------------------------------------------
  free  energy   TOTEN  =      -649.39300739 eV
  energy  without entropy=     -649.39300739  energy(sigma->0) =     -649.39300739
 Edisp (eV)   -3.50766
  in kB      -3.89821    -3.91201    -3.94961     0.02387    -0.01295    -0.01039
  external pressure =       -3.92 kB  Pullay stress =        0.00 kB
 VOLUME and BASIS-vectors are now :
 -----------------------------------------------------------------------------
  energy-cutoff  :      600.00
  volume of cell :      819.36
      direct lattice vectors                 reciprocal lattice vectors
     5.240061702 -0.001489756  0.001047231     0.190837509  0.000616239  0.000567079
    -0.032992427 10.229341465 -0.013266837     0.000025514  0.097772902  0.011423671
    -0.039661558 -1.786255710 15.288291965    -0.000013050  0.000084803  0.065419405
  length of vectors
     5.240062018 10.229403273 15.392340748     0.190839347  0.098438007  0.065419461

VASP's OUTCAR for polymorph S463, relaxed in r2SCAN+D4
  FREE ENERGIE OF THE ION-ELECTRON SYSTEM (eV)
  ---------------------------------------------------
  free  energy   TOTEN  =      -648.75161724 eV
  energy  without entropy=     -648.75161724  energy(sigma->0) =     -648.75161724
  Edisp (eV):   -2.85415
  in kB      -3.95962    -3.97786    -4.01351     0.04148    -0.01724    -0.00670
  external pressure =       -3.98 kB  Pullay stress =        0.00 kB
 VOLUME and BASIS-vectors are now :
 -----------------------------------------------------------------------------
  energy-cutoff  :      600.00
  volume of cell :      822.58
      direct lattice vectors                 reciprocal lattice vectors
     5.248107552 -0.001730639  0.001303300     0.190544943  0.000624469  0.000557531
    -0.033509152 10.241773654 -0.019130281     0.000029358  0.097660851  0.011466066
    -0.038898845 -1.797164282 15.307232492    -0.000016187  0.000121999  0.065342878
  length of vectors
     5.248107999 10.241846338 15.412419640     0.190546782  0.098331650  0.065342994

VASP's OUTCAR for polymorph S463, relaxed in r2SCAN+rVV10
  FREE ENERGIE OF THE ION-ELECTRON SYSTEM (eV)
  ---------------------------------------------------
  free  energy   TOTEN  =      -630.42581965 eV
  energy  without entropy=     -630.42581965  energy(sigma->0) =     -630.42581965
  in kB      -5.03443    -5.13563    -5.15503    -0.04578     0.03748     0.00076
  external pressure =       -5.11 kB  Pullay stress =        0.00 kB
 VOLUME and BASIS-vectors are now :
 -----------------------------------------------------------------------------
  energy-cutoff  :      600.00
  volume of cell :      813.66
      direct lattice vectors                 reciprocal lattice vectors
     5.224815370  0.000725657 -0.002609855     0.191394497  0.000586361  0.000512470
    -0.031390380 10.205935478  0.046017213    -0.000007727  0.097929157  0.011758703
    -0.035224032 -1.831183280 15.250488479     0.000032777 -0.000295394  0.065536277
  length of vectors
     5.224816073 10.206087493 15.360073951     0.191396082  0.098632585  0.065536951

VASP's OUTCAR for polymorph S1421, relaxed in r2SCAN+D3(BJ)
  FREE ENERGIE OF THE ION-ELECTRON SYSTEM (eV)
  ---------------------------------------------------
  free  energy   TOTEN  =      -162.15689045 eV
  energy  without entropy=     -162.15689045  energy(sigma->0) =     -162.15689045
 Edisp (eV)   -0.84946
  in kB      -4.04904    -4.13525    -4.11434     0.00000     0.00000     0.00803
  external pressure =       -4.10 kB  Pullay stress =        0.00 kB
 VOLUME and BASIS-vectors are now :
 -----------------------------------------------------------------------------
  energy-cutoff  :      600.00
  volume of cell :      211.39
      direct lattice vectors                 reciprocal lattice vectors
     4.503217841 -3.432932927  0.000102540     0.111030545 -0.145648054  0.051367931
     4.503217841  3.432932927  0.000102540     0.111030545  0.145648054  0.051367931
    -3.163056911 -0.000000000  6.836871304    -0.000003331  0.000000000  0.146264193
  length of vectors
     5.662508227  5.662508227  7.533109467     0.190209889  0.190209889  0.146264193

VASP's OUTCAR for polymorph S1421, relaxed in r2SCAN+D4
  FREE ENERGIE OF THE ION-ELECTRON SYSTEM (eV)
  ---------------------------------------------------
  free  energy   TOTEN  =      -162.00083191 eV
  energy  without entropy=     -162.00083191  energy(sigma->0) =     -162.00083191
  Edisp (eV):   -0.69233
  in kB      -3.79209    -3.83916    -3.82205     0.00000     0.00000    -0.00959
  external pressure =       -3.82 kB  Pullay stress =        0.00 kB
 VOLUME and BASIS-vectors are now :
 -----------------------------------------------------------------------------
  energy-cutoff  :      600.00
  volume of cell :      211.72
      direct lattice vectors                 reciprocal lattice vectors
     4.505534443 -3.434879202  0.000081025     0.110973703 -0.145565527  0.051344578
     4.505534443  3.434879202  0.000081025     0.110973703  0.145565527  0.051344578
    -3.164716854 -0.000000000  6.840066929    -0.000002629  0.000000000  0.146196183
  length of vectors
     5.665530492  5.665530492  7.536706732     0.190107209  0.190107209  0.146196183

VASP's OUTCAR for polymorph S1421, relaxed in r2SCAN+rVV10
  FREE ENERGIE OF THE ION-ELECTRON SYSTEM (eV)
  ---------------------------------------------------
  free  energy   TOTEN  =      -157.39541211 eV
  energy  without entropy=     -157.39541211  energy(sigma->0) =     -157.39541211
  in kB      -4.93088    -4.21404    -4.90414     0.00000     0.00000     0.08170
  external pressure =       -4.68 kB  Pullay stress =        0.00 kB
 VOLUME and BASIS-vectors are now :
 -----------------------------------------------------------------------------
  energy-cutoff  :      600.00
  volume of cell :      210.87
      direct lattice vectors                 reciprocal lattice vectors
     4.499550053 -3.428214189  0.005537940     0.111058812 -0.145848530  0.051519985
     4.499550053  3.428214189  0.005537940     0.111058812  0.145848530  0.051519985
    -3.169048599 -0.000000000  6.831344618    -0.000180063  0.000000000  0.146300535
  length of vectors
     5.656733498  5.656733498  7.530613409     0.190421014  0.190421014  0.146300646

VASP's OUTCAR for InF3, relaxed in r2SCAN+D3(BJ)
  FREE ENERGIE OF THE ION-ELECTRON SYSTEM (eV)
  ---------------------------------------------------
  free  energy   TOTEN  =       -86.64914574 eV
  energy  without entropy=      -86.64914574  energy(sigma->0) =      -86.64914574
 Edisp (eV)   -0.41764
  in kB      -3.80843    -3.80843    -3.57968     0.00000     0.00000     0.00000
  external pressure =       -3.73 kB  Pullay stress =        0.00 kB
 VOLUME and BASIS-vectors are now :
 -----------------------------------------------------------------------------
  energy-cutoff  :      600.00
  volume of cell :      114.70
      direct lattice vectors                 reciprocal lattice vectors
    -5.207958083  0.000000000  0.000000000    -0.192013834 -0.110859239  0.136523732
     2.603979041 -4.510224002  0.000000000     0.000000000 -0.221718478  0.068261866
     2.603979041  1.503408001  4.883155892     0.000000000  0.000000000  0.204785598
  length of vectors
     5.207958083  5.207958083  5.734645057     0.260380131  0.231988719  0.204785598

VASP's OUTCAR for InF3, relaxed in r2SCAN+D4
  FREE ENERGIE OF THE ION-ELECTRON SYSTEM (eV)
  ---------------------------------------------------
  free  energy   TOTEN  =       -86.62945885 eV
  energy  without entropy=      -86.62945885  energy(sigma->0) =      -86.62945885
  Edisp (eV):   -0.39920
  in kB      -3.62702    -3.62702    -3.89643    -0.00000     0.00000    -0.00000
  external pressure =       -3.72 kB  Pullay stress =        0.00 kB
 VOLUME and BASIS-vectors are now :
 -----------------------------------------------------------------------------
  energy-cutoff  :      600.00
  volume of cell :      114.35
      direct lattice vectors                 reciprocal lattice vectors
    -5.194931793  0.000000000  0.000000000    -0.192495309 -0.111137218  0.136263635
     2.597465897 -4.498942904  0.000000000     0.000000000 -0.222274437  0.068131818
     2.597465897  1.499647635  4.892476753     0.000000000  0.000000000  0.204395453
  length of vectors
     5.194931793  5.194931793  5.738649744     0.260717670  0.232481977  0.204395453

VASP's OUTCAR for InF3, relaxed in r2SCAN+rVV10
  FREE ENERGIE OF THE ION-ELECTRON SYSTEM (eV)
  ---------------------------------------------------
  free  energy   TOTEN  =       -83.92798157 eV
  energy  without entropy=      -83.92798157  energy(sigma->0) =      -83.92798157
  in kB      -3.13496    -3.13496    -3.19127     0.00000     0.00000    -0.00000
  external pressure =       -3.15 kB  Pullay stress =        0.00 kB
 VOLUME and BASIS-vectors are now :
 -----------------------------------------------------------------------------
  energy-cutoff  :      600.00
  volume of cell :      111.54
      direct lattice vectors                 reciprocal lattice vectors
     2.561558278  4.436749084 -0.000000000     0.195193685  0.112695127  0.067929815
    -2.561558278  4.436749084 -0.000000000    -0.195193685  0.112695127  0.067929815
     0.000000000 -2.957832723  4.907025492     0.000000000  0.000000000  0.203789445
  length of vectors
     5.123116556  5.123116556  5.729543925     0.235404388  0.235404388  0.203789445

VASP's OUTCAR for MgF2, relaxed in r2SCAN+D3(BJ)
  FREE ENERGIE OF THE ION-ELECTRON SYSTEM (eV)
  ---------------------------------------------------
  free  energy   TOTEN  =       -44.27965403 eV
  energy  without entropy=      -44.27965403  energy(sigma->0) =      -44.27965403
 Edisp (eV)   -0.42473
  in kB      -3.54588    -3.54588    -3.62063     0.00000     0.00000     0.00000
  external pressure =       -3.57 kB  Pullay stress =        0.00 kB
 VOLUME and BASIS-vectors are now :
 -----------------------------------------------------------------------------
  energy-cutoff  :      600.00
  volume of cell :       63.90
      direct lattice vectors                 reciprocal lattice vectors
     0.000000000  0.000000000  3.027199881     0.000000000  0.000000000  0.330338279
     4.594356341  0.000000000  0.000000000     0.217658346  0.000000000  0.000000000
     0.000000000  4.594356341  0.000000000     0.000000000  0.217658346  0.000000000
  length of vectors
     3.027199881  4.594356341  4.594356341     0.330338279  0.217658346  0.217658346

VASP's OUTCAR for MgF2, relaxed in r2SCAN+D4
  FREE ENERGIE OF THE ION-ELECTRON SYSTEM (eV)
  ---------------------------------------------------
  free  energy   TOTEN  =       -44.14452019 eV
  energy  without entropy=      -44.14452019  energy(sigma->0) =      -44.14452019
  Edisp (eV):   -0.28848
  in kB      -3.31510    -3.31510    -3.33143    -0.00000     0.00000     0.00000
  external pressure =       -3.32 kB  Pullay stress =        0.00 kB
 VOLUME and BASIS-vectors are now :
 -----------------------------------------------------------------------------
  energy-cutoff  :      600.00
  volume of cell :       64.10
      direct lattice vectors                 reciprocal lattice vectors
     0.000000000  0.000000000  3.030078548     0.000000000  0.000000000  0.330024448
     4.599328942  0.000000000  0.000000000     0.217423022  0.000000000  0.000000000
     0.000000000  4.599328942  0.000000000     0.000000000  0.217423022  0.000000000
  length of vectors
     3.030078548  4.599328942  4.599328942     0.330024448  0.217423022  0.217423022

VASP's OUTCAR for MgF2, relaxed in r2SCAN+rVV10
  FREE ENERGIE OF THE ION-ELECTRON SYSTEM (eV)
  ---------------------------------------------------
  free  energy   TOTEN  =       -42.62248803 eV
  energy  without entropy=      -42.62248803  energy(sigma->0) =      -42.62248803
  in kB      -3.68540    -3.68540    -3.57677     0.00000     0.00000     0.00000
  external pressure =       -3.65 kB  Pullay stress =        0.00 kB
 VOLUME and BASIS-vectors are now :
 -----------------------------------------------------------------------------
  energy-cutoff  :      600.00
  volume of cell :       63.95
      direct lattice vectors                 reciprocal lattice vectors
     0.000000000  0.000000000  3.028988868     0.000000000  0.000000000  0.330143174
     4.594866626  0.000000000  0.000000000     0.217634173  0.000000000  0.000000000
     0.000000000  4.594866626  0.000000000     0.000000000  0.217634173  0.000000000
  length of vectors
     3.028988868  4.594866626  4.594866626     0.330143174  0.217634173  0.217634173

VASP's OUTCAR for ScF3, relaxed in r2SCAN+D3(BJ)
  FREE ENERGIE OF THE ION-ELECTRON SYSTEM (eV)
  ---------------------------------------------------
  free  energy   TOTEN  =       -80.83621029 eV
  energy  without entropy=      -80.83621029  energy(sigma->0) =      -80.83621029
 Edisp (eV)   -0.40514
  in kB      -7.59345    -7.59345    -6.51752    -0.00000    -0.00000     0.00000
  external pressure =       -7.23 kB  Pullay stress =        0.00 kB
 VOLUME and BASIS-vectors are now :
 -----------------------------------------------------------------------------
  energy-cutoff  :      600.00
  volume of cell :      119.34
      direct lattice vectors                 reciprocal lattice vectors
     2.718752184  4.709016916  0.000000000     0.183907898  0.106179275  0.071520881
    -2.718752184  4.709016916  0.000000000    -0.183907898  0.106179275  0.071520881
     0.000000000 -3.139344611  4.660643559     0.000000000  0.000000000  0.214562643
  length of vectors
     5.437504368  5.437504368  5.619348981     0.224078981  0.224078981  0.214562643

VASP's OUTCAR for ScF3, relaxed in r2SCAN+D4
  FREE ENERGIE OF THE ION-ELECTRON SYSTEM (eV)
  ---------------------------------------------------
  free  energy   TOTEN  =       -80.79447639 eV
  energy  without entropy=      -80.79447639  energy(sigma->0) =      -80.79447639
  Edisp (eV):   -0.36026
  in kB      -7.62177    -7.62177    -6.62316     0.00000     0.00000     0.00000
  external pressure =       -7.29 kB  Pullay stress =        0.00 kB
 VOLUME and BASIS-vectors are now :
 -----------------------------------------------------------------------------
  energy-cutoff  :      600.00
  volume of cell :      120.53
      direct lattice vectors                 reciprocal lattice vectors
     2.733098886  4.733866132 -0.000000000     0.182942521  0.105621914  0.071563896
    -2.733098886  4.733866132 -0.000000000    -0.182942521  0.105621914  0.071563896
    -0.000000000 -3.155910755  4.657842203     0.000000000  0.000000000  0.214691687
  length of vectors
     5.466197772  5.466197772  5.626301333     0.223036647  0.223036647  0.214691687

VASP's OUTCAR for ScF3, relaxed in r2SCAN+rVV10
  FREE ENERGIE OF THE ION-ELECTRON SYSTEM (eV)
  ---------------------------------------------------
  free  energy   TOTEN  =       -78.24296410 eV
  energy  without entropy=      -78.24296410  energy(sigma->0) =      -78.24296410
  in kB      -6.06731    -6.06731    -6.39729     0.00000    -0.00000    -0.00000
  external pressure =       -6.18 kB  Pullay stress =        0.00 kB
 VOLUME and BASIS-vectors are now :
 -----------------------------------------------------------------------------
  energy-cutoff  :      600.00
  volume of cell :      112.98
      direct lattice vectors                 reciprocal lattice vectors
    -2.633140943  4.560733897  0.000000000    -0.189887291  0.109631478 -0.141730619
     2.633140943  4.560733897  0.000000000     0.189887291  0.109631478  0.070865309
     2.633140943 -1.520244632 -4.703758953     0.000000000  0.000000000 -0.212595928
  length of vectors
     5.266281887  5.266281887  5.600885935     0.261082003  0.230430329  0.212595928

VASP's OUTCAR for SmF3, relaxed in r2SCAN+D3(BJ)
  FREE ENERGIE OF THE ION-ELECTRON SYSTEM (eV)
  ---------------------------------------------------
  free  energy   TOTEN  =      -229.07668729 eV
  energy  without entropy=     -229.07668729  energy(sigma->0) =     -229.07668729
 Edisp (eV)   -1.17180
  in kB      -3.52958    -3.61163    -3.72032     0.00000     0.00000     0.00000
  external pressure =       -3.62 kB  Pullay stress =        0.00 kB
 VOLUME and BASIS-vectors are now :
 -----------------------------------------------------------------------------
  energy-cutoff  :      600.00
  volume of cell :      203.74
      direct lattice vectors                 reciprocal lattice vectors
     0.000000000  0.000000000  4.373313982     0.000000000  0.000000000  0.228659548
     6.636971958  0.000000000  0.000000000     0.150671120  0.000000000  0.000000000
     0.000000000  7.019443555  0.000000000     0.000000000  0.142461435  0.000000000
  length of vectors
     4.373313982  6.636971958  7.019443555     0.228659548  0.150671120  0.142461435

VASP's OUTCAR for SmF3, relaxed in r2SCAN+D4
  FREE ENERGIE OF THE ION-ELECTRON SYSTEM (eV)
  ---------------------------------------------------
  free  energy   TOTEN  =      -228.77026570 eV
  energy  without entropy=     -228.77026570  energy(sigma->0) =     -228.77026570
  Edisp (eV):   -0.86315
  in kB      -3.51698    -3.61825    -3.77094     0.00000     0.00000     0.00000
  external pressure =       -3.64 kB  Pullay stress =        0.00 kB
 VOLUME and BASIS-vectors are now :
 -----------------------------------------------------------------------------
  energy-cutoff  :      600.00
  volume of cell :      204.18
      direct lattice vectors                 reciprocal lattice vectors
     0.000000000  0.000000000  4.378447302     0.000000000  0.000000000  0.228391466
     6.639523067  0.000000000  0.000000000     0.150613228  0.000000000  0.000000000
     0.000000000  7.023452305  0.000000000     0.000000000  0.142380123  0.000000000
  length of vectors
     4.378447302  6.639523067  7.023452305     0.228391466  0.150613228  0.142380123

VASP's OUTCAR for SmF3, relaxed in r2SCAN+rVV10
  FREE ENERGIE OF THE ION-ELECTRON SYSTEM (eV)
  ---------------------------------------------------
  free  energy   TOTEN  =      -224.14143557 eV
  energy  without entropy=     -224.14143557  energy(sigma->0) =     -224.14143557
  in kB      -3.91389    -3.87908    -4.05877     0.00000     0.00000     0.00000
  external pressure =       -3.95 kB  Pullay stress =        0.00 kB
 VOLUME and BASIS-vectors are now :
 -----------------------------------------------------------------------------
  energy-cutoff  :      600.00
  volume of cell :      203.10
      direct lattice vectors                 reciprocal lattice vectors
     0.000000000  0.000000000  4.364274706     0.000000000  0.000000000  0.229133148
     6.635823208  0.000000000  0.000000000     0.150697203  0.000000000  0.000000000
     0.000000000  7.013129349  0.000000000     0.000000000  0.142589699  0.000000000
  length of vectors
     4.364274706  6.635823208  7.013129349     0.229133148  0.150697203  0.142589699
